# More states and competing phases in DFT: Sc5Sb2H21

DFT here is VASP in r²SCAN+rVV10.

S9, as DFT relaxed it:
P1; a 6.487, b 6.863, c 15.709, α 92.9, β 96.8, γ 103.7
Sc 0.339 0.178 0.351
Sc 0.486 0.501 0.594
Sc 0.356 0.866 0.693
Sc 0.218 0.628 0.399
Sc 0.597 0.021 0.521
Sc 0.836 0.171 0.348
Sc 0.975 0.491 0.562
Sc 0.859 0.855 0.691
Sc 0.711 0.631 0.395
Sc 0.099 0.025 0.522
Sb 0.444 0.818 0.257
Sb 0.735 0.249 0.705
Sb 0.000 0.818 0.260
Sb 0.179 0.251 0.705
H 0.563 0.808 0.609
H 0.304 0.942 0.441
H 0.690 0.493 0.504
H 0.752 0.238 0.956
H 0.261 0.613 0.629
H 0.462 0.927 0.057
H 0.424 0.464 0.394
H 0.934 0.874 0.839
H 0.354 0.980 0.585
H 0.757 0.197 0.201
H 0.576 0.459 0.060
H 0.604 0.158 0.416
H 0.849 0.933 0.838
H 0.112 0.353 0.319
H 0.471 0.990 0.020
H 0.869 0.267 0.210
H 0.399 0.225 0.516
H 0.634 0.530 0.098
H 0.632 0.354 0.319
H 0.568 0.686 0.721
H 0.758 0.272 0.912
H 0.077 0.810 0.618
H 0.805 0.940 0.431
H 0.513 0.727 0.470
H 0.257 0.229 0.956
H 0.788 0.608 0.626
H 0.964 0.943 0.063
H 0.230 0.492 0.507
H 0.485 0.956 0.836
H 0.842 0.933 0.573
H 0.288 0.206 0.198
H 0.079 0.455 0.053
H 0.010 0.724 0.478
H 0.375 0.889 0.838
H 0.924 0.449 0.419
H 0.976 0.008 0.026
H 0.341 0.316 0.211
H 0.890 0.207 0.514
H 0.122 0.531 0.090
H 0.102 0.163 0.417
H 0.103 0.763 0.751
H 0.255 0.257 0.911
Sc has 6 to 9 H at 1.86–2.24 Å (uncounted ones from 2.27); H–H contacts of 0.75–0.76 Å.

The relaxation of S9 on the coarser k-mesh, printed by the script:
step   energy/eV  volume/Å³  force/(eV/Å)  pressure/GPa  cycles
   1  -400.39788    670.135        0.7981          0.68      13
   2  -400.43394    681.038        0.7526         0.442      10
   3  -400.51664     674.02        0.6201         0.588      10
   4  -400.52422    676.022        1.3532         0.429      11
   5  -400.61726    679.297        0.3721         0.244      15
   6  -400.62946    693.597        0.2477        -0.372      10
   7  -400.64395     688.02         0.181        -0.234      13
   8  -400.65094    682.351        0.1159        -0.108      11
   9  -400.65315    677.564        0.2209        -0.077      10
  10  -400.65435    678.456        0.0672        -0.076      13
  11  -400.65516    680.745        0.0506        -0.212      14
  12  -400.65675    677.728        0.0807        -0.149      10
  13   -400.6571    676.646        0.0797        -0.086      10
  14   -400.6578    678.146        0.0441        -0.229      10
  15  -400.65777    678.146         0.045        -0.176      13
  16  -400.65067    667.324        0.0591         0.095      13
  17  -400.65756    679.999        0.0345        -0.169      13
  18  -400.95426    679.999        0.4482        -0.198      14
  19  -400.96182    669.309        0.4158         0.062      13
  20  -401.00337    671.202        0.2389        -0.161      11
  21   -401.0082    671.607        0.1889        -0.208      11
  22  -401.01441    670.849        0.1239        -0.128      11
  23  -401.01743     671.76        0.0668        -0.106      15
  24  -401.01822     671.31        0.1393        -0.126      11
  25  -401.01749    670.163        0.2237        -0.098      10
  26  -401.01869    670.203        0.0572        -0.053      11
  27  -401.01842    674.493        0.1709        -0.224      12
  28  -401.01976    672.375         0.014        -0.138      11

VASP's OSZICAR for S9, on the final 4×4×2 k-mesh:
       N       E                     dE             d eps       ncg     rms          rms(c)
DAV:   1    -0.401392669351E+03   -0.40139E+03   -0.53323E+00 13650   0.266E+01    0.271E+00
DAV:   2    -0.401004447778E+03    0.38822E+00   -0.71307E-01 14325   0.407E+01    0.808E-01
DAV:   3    -0.401023713435E+03   -0.19266E-01   -0.28425E-01 14325   0.337E+00    0.527E-01
DAV:   4    -0.401022623064E+03    0.10904E-02   -0.23452E-02 14400   0.207E+00    0.317E-01
DAV:   5    -0.401019557298E+03    0.30658E-02   -0.92211E-03 14085   0.138E+00    0.899E-02
DAV:   6    -0.401019360996E+03    0.19630E-03   -0.35463E-03 13575   0.600E-01    0.792E-02
DAV:   7    -0.401019456786E+03   -0.95790E-04   -0.56037E-04 12555   0.285E-01    0.421E-02
DAV:   8    -0.401019599743E+03   -0.14296E-03   -0.32649E-04 11940   0.100E-01    0.178E-02
DAV:   9    -0.401019669857E+03   -0.70114E-04   -0.11104E-04 10395   0.677E-02    0.135E-02
DAV:  10    -0.401019743752E+03   -0.73895E-04   -0.56340E-05  9270   0.460E-02    0.505E-03
DAV:  11    -0.401019759077E+03   -0.15324E-04   -0.16735E-05  8325   0.489E-02
   1 F= -.40101976E+03 E0= -.40101976E+03  d E =-.280378E-11

S10, as DFT relaxed it:
P1; a 5.952, b 6.562, c 16.246, α 92.4, β 98.2, γ 90.0
Sc 0.073 0.544 0.186
Sc 0.589 0.294 0.200
Sc 0.671 0.328 0.523
Sc 0.180 0.311 0.359
Sc 0.175 0.579 0.541
Sc 0.073 0.042 0.186
Sc 0.582 0.794 0.195
Sc 0.664 0.828 0.522
Sc 0.054 0.812 0.367
Sc 0.175 0.082 0.540
Sb 0.868 0.275 0.035
Sb 0.615 0.564 0.362
Sb 0.868 0.778 0.034
Sb 0.615 0.059 0.362
H 0.131 0.589 0.765
H 0.229 0.337 0.614
H 0.853 0.586 0.566
H 0.793 0.347 0.664
H 0.129 0.562 0.424
H 0.491 0.846 0.807
H 0.268 0.298 0.235
H 0.924 0.798 0.239
H 0.666 0.339 0.665
H 0.590 0.780 0.061
H 0.331 0.325 0.485
H 0.986 0.326 0.494
H 0.909 0.058 0.807
H 0.580 0.834 0.843
H 0.515 0.582 0.563
H 0.111 0.564 0.304
H 0.742 0.042 0.178
H 0.932 0.299 0.240
H 0.783 0.514 0.815
H 0.742 0.542 0.178
H 0.136 0.664 0.732
H 0.430 0.222 0.795
H 0.198 0.840 0.614
H 0.853 0.080 0.565
H 0.774 0.845 0.664
H 0.129 0.074 0.423
H 0.359 0.518 0.938
H 0.391 0.048 0.149
H 0.352 0.041 0.962
H 0.646 0.838 0.663
H 0.595 0.281 0.065
H 0.321 0.825 0.488
H 0.977 0.825 0.486
H 0.802 0.449 0.852
H 0.232 0.513 0.929
H 0.515 0.084 0.563
H 0.111 0.047 0.304
H 0.260 0.796 0.215
H 0.391 0.530 0.149
H 0.016 0.067 0.789
H 0.239 0.016 0.938
H 0.370 0.252 0.754
Sc has 6 to 9 H at 1.89–2.31 Å (uncounted ones from 2.34); Sb has 0 or 1 H at 1.77 Å; H–H contacts of 0.74–0.76 Å.

The relaxation of S10 on the coarser k-mesh, printed by the script:
step   energy/eV  volume/Å³  force/(eV/Å)  pressure/GPa  cycles
   1  -400.83895    643.237        0.2682         0.732      12
   2   -400.8433    652.264        0.2568         0.444      12
   3  -400.88149    647.862        0.1464         0.224      11
   4  -400.89846     642.67        0.0694         0.074      11
   5  -400.90686    637.069        0.0366        -0.054      10
   6  -400.91071    631.318        0.0468         -0.13      10
   7  -400.90808    625.545        0.1287        -0.194      10
   8  -400.91407    628.172         0.026        -0.167      13
   9  -400.91363    622.395        0.1218        -0.109      10
  10   -400.9152    625.573        0.0561        -0.119      13
  11  -400.91502    626.417        0.2363        -0.151      12
  12  -400.91606     627.12        0.0718        -0.107      11
  13  -400.91602    627.366        0.0772        -0.136      13
  14  -400.91623    627.478         0.025        -0.157      13

VASP's OSZICAR for S10, on the final 6×5×2 k-mesh:
       N       E                     dE             d eps       ncg     rms          rms(c)
DAV:   1    -0.403033855333E+03   -0.40303E+03   -0.14900E+01 20470   0.685E+01    0.372E+00
DAV:   2    -0.400954143773E+03    0.20797E+01   -0.39042E+00 21260   0.199E+01    0.166E+00
DAV:   3    -0.400931545046E+03    0.22599E-01   -0.98796E-01 21570   0.239E+01    0.944E-01
DAV:   4    -0.400943245764E+03   -0.11701E-01   -0.36056E-01 21720   0.468E+00    0.605E-01
DAV:   5    -0.400935914921E+03    0.73308E-02   -0.16395E-01 21630   0.437E+00    0.488E-01
DAV:   6    -0.400939611664E+03   -0.36967E-02   -0.13172E-01 21490   0.317E+00    0.391E-01
DAV:   7    -0.400931332278E+03    0.82794E-02   -0.49187E-02 21450   0.294E+00    0.822E-02
DAV:   8    -0.400931899034E+03   -0.56676E-03   -0.61025E-03 21760   0.448E-01    0.574E-02
DAV:   9    -0.400931959561E+03   -0.60527E-04   -0.70756E-04 19300   0.223E-01    0.332E-02
DAV:  10    -0.400931981016E+03   -0.21455E-04   -0.11047E-04 14470   0.110E-01    0.227E-02
DAV:  11    -0.400931960803E+03    0.20213E-04   -0.12489E-04 12190   0.110E-01    0.414E-03
DAV:  12    -0.400931963063E+03   -0.22594E-05   -0.20600E-05 12480   0.622E-02
   1 F= -.40093196E+03 E0= -.40091185E+03  d E =-.402186E-01

S12, as DFT relaxed it:
P1; a 3.325, b 13.402, c 13.696, α 88.2, β 83.2, γ 89.9
Sc 0.469 0.989 0.153
Sc 0.649 0.976 0.791
Sc 0.050 0.858 0.988
Sc 0.075 0.134 0.938
Sc 0.857 0.970 0.375
Sc 0.626 0.713 0.835
Sc 0.935 0.195 0.220
Sc 0.252 0.022 0.583
Sc 0.525 0.320 0.039
Sc 0.055 0.521 0.976
Sb 0.117 0.340 0.852
Sb 0.341 0.158 0.400
Sb 0.206 0.825 0.681
Sb 0.514 0.683 0.060
H 0.460 0.131 0.171
H 0.598 0.855 0.892
H 0.401 0.926 0.291
H 0.172 0.048 0.745
H 0.540 0.463 0.007
H 0.455 0.281 0.185
H 0.214 0.169 0.661
H 0.317 0.934 0.451
H 0.547 0.178 0.995
H 0.531 0.927 0.027
H 0.011 0.045 0.067
H 0.099 0.981 0.890
H 0.385 0.695 0.327
H 0.761 0.316 0.567
H 0.761 0.589 0.724
H 0.858 0.357 0.271
H 0.010 0.232 0.070
H 0.112 0.611 0.848
H 0.786 0.993 0.513
H 0.715 0.040 0.658
H 0.329 0.380 0.447
H 0.951 0.812 0.425
H 0.447 0.511 0.217
H 0.230 0.498 0.604
H 0.852 0.550 0.411
H 0.319 0.639 0.488
H 0.736 0.327 0.620
H 0.425 0.709 0.274
H 0.940 0.332 0.315
H 0.615 0.621 0.698
H 0.240 0.187 0.607
H 0.005 0.401 0.080
H 0.098 0.758 0.891
H 0.929 0.038 0.232
H 0.614 0.103 0.859
H 0.976 0.898 0.139
H 0.754 0.805 0.403
H 0.338 0.434 0.433
H 0.226 0.466 0.650
H 0.403 0.479 0.262
H 0.869 0.568 0.358
H 0.294 0.678 0.526
Sc has 4 to 9 H at 1.88–2.30 Å; H–H contacts of 0.74–0.77 Å.

The relaxation of S12 on the coarser k-mesh, printed by the script:
step   energy/eV  volume/Å³  force/(eV/Å)  pressure/GPa  cycles
   1  -400.80749    599.919        0.2152         0.668      13
   2  -400.80385    611.991        0.2246         0.023      13
   3  -400.84644    605.221        0.1324        -0.088      13
   4  -400.83795    608.065        0.2552        -0.375      13
   5  -400.85576    607.038        0.1394        -0.217      12
   6  -400.85924    605.771        0.1077        -0.107      11
   7  -400.86125    605.598        0.2591        -0.127      12
   8  -400.85968    606.371        0.2305         -0.15      13
   9  -400.86216     606.25        0.0695        -0.176      13
  10  -400.86164    605.128          0.28        -0.112      12
  11  -400.86283    605.502        0.0298        -0.084      13
  12  -400.92602    605.502         0.412        -0.125      13
  13  -400.86277    605.502        0.0297        -0.123      12
  14  -400.82983    593.468        0.1083         0.561      12
  15  -400.86282    605.999        0.1048        -0.156      12
  16  -400.86335    605.511        0.1211        -0.139      14
  17  -400.86324    605.644        0.1608        -0.078      14
  18  -400.86369    606.097        0.0516        -0.156      16
  19  -400.86294    605.611        0.2313        -0.185      14
  20  -400.86386     605.47        0.0247        -0.083      15
  21  -400.92555     605.47        0.4142         -0.12      13
  22  -400.89675    593.438        0.4056         0.569      11
  23  -400.92373    611.662        0.3208        -0.477      11
  24  -400.88217    598.798        0.4128         0.371      11
  25  -400.95836    608.006        0.1145        -0.287      11
  26  -400.95696    606.017        0.3864        -0.179      12
  27  -400.95708    604.069          0.18        -0.011      12
  28  -400.96219    605.882        0.1605        -0.174      11
  29  -400.96079    604.991        0.0431        -0.112      12
  30  -400.96324    605.596        0.0316        -0.123      12

VASP's OSZICAR for S12, on the final 10×3×3 k-mesh:
       N       E                     dE             d eps       ncg     rms          rms(c)
DAV:   1    -0.404204491852E+03   -0.40420E+03   -0.18851E+01 31875   0.552E+01    0.518E+00
DAV:   2    -0.401458676324E+03    0.27458E+01   -0.11754E+01 31905   0.300E+01    0.314E+00
DAV:   3    -0.400996817423E+03    0.46186E+00   -0.15475E+00 32895   0.176E+01    0.115E+00
DAV:   4    -0.400990600326E+03    0.62171E-02   -0.42363E-01 33015   0.556E+00    0.677E-01
DAV:   5    -0.400983039748E+03    0.75606E-02   -0.84108E-02 32775   0.199E+00    0.440E-01
DAV:   6    -0.400980141231E+03    0.28985E-02   -0.25334E-02 31860   0.157E+00    0.249E-01
DAV:   7    -0.400977096408E+03    0.30448E-02   -0.19917E-02 32640   0.928E-01    0.176E-01
DAV:   8    -0.400976131554E+03    0.96485E-03   -0.85770E-03 31635   0.479E-01    0.104E-01
DAV:   9    -0.400975801426E+03    0.33013E-03   -0.89986E-04 30465   0.289E-01    0.464E-02
DAV:  10    -0.400975655243E+03    0.14618E-03   -0.47293E-04 25875   0.153E-01    0.260E-02
DAV:  11    -0.400975659852E+03   -0.46093E-05   -0.35198E-04 24645   0.116E-01    0.164E-02
DAV:  12    -0.400975665805E+03   -0.59528E-05   -0.41146E-05 20055   0.448E-02
   1 F= -.40097567E+03 E0= -.40096321E+03  d E =-.249076E-01

S14, as DFT relaxed it:
P1; a 6.616, b 6.700, c 14.514, α 85.6, β 89.9, γ 75.7
Sc 0.497 0.653 0.665
Sc 0.555 0.416 0.405
Sc 0.376 0.076 0.287
Sc 0.357 0.224 0.604
Sc 0.695 0.848 0.477
Sc 0.993 0.652 0.663
Sc 0.056 0.416 0.416
Sc 0.904 0.079 0.287
Sc 0.847 0.224 0.603
Sc 0.195 0.859 0.472
Sb 0.662 0.983 0.753
Sb 0.739 0.700 0.277
Sb 0.162 0.978 0.740
Sb 0.232 0.689 0.277
H 0.605 0.218 0.294
H 0.426 0.916 0.566
H 0.798 0.419 0.488
H 0.042 0.486 0.041
H 0.333 0.288 0.369
H 0.692 0.884 0.989
H 0.560 0.392 0.603
H 0.885 0.150 0.132
H 0.429 0.973 0.415
H 0.968 0.573 0.819
H 0.837 0.300 0.955
H 0.737 0.680 0.590
H 0.810 0.080 0.136
H 0.291 0.461 0.697
H 0.708 0.824 0.035
H 0.074 0.500 0.811
H 0.488 0.670 0.477
H 0.812 0.233 0.920
H 0.794 0.459 0.695
H 0.148 0.028 0.853
H 0.045 0.491 0.092
H 0.132 0.109 0.367
H 0.933 0.917 0.566
H 0.619 0.156 0.513
H 0.537 0.473 0.050
H 0.841 0.295 0.366
H 0.182 0.916 0.006
H 0.311 0.415 0.489
H 0.472 0.072 0.136
H 0.901 0.975 0.415
H 0.542 0.586 0.822
H 0.329 0.297 0.952
H 0.120 0.154 0.518
H 0.364 0.146 0.132
H 0.060 0.394 0.597
H 0.196 0.853 0.051
H 0.512 0.487 0.811
H 0.993 0.673 0.482
H 0.391 0.226 0.920
H 0.237 0.693 0.591
H 0.111 0.198 0.221
H 0.527 0.513 0.097
Sc has 6 to 9 H at 1.89–2.32 Å (uncounted ones from 2.28); Sb has 0 or 1 H at 1.69 Å; H–H contacts of 0.75–0.76 Å.

The relaxation of S14 on the coarser k-mesh, printed by the script:
step   energy/eV  volume/Å³  force/(eV/Å)  pressure/GPa  cycles
   1  -400.87729    623.372        0.2026         0.669      12
   2  -400.85888    612.792        0.2166         0.968      11
   3  -400.89173    634.889         0.302        -0.448      11
   4  -400.89805    629.513        0.2573        -0.446      11
   5  -400.90883    622.308        0.2277         0.003      11
   6  -400.92597    622.036        0.1905          0.04      12
   7  -400.92525    626.372        0.1179         -0.27      11
   8  -400.93313    623.996        0.1041        -0.146      10
   9  -400.93246    626.082        0.0664         -0.27      13
  10  -400.93388    623.375        0.0496        -0.123      10
  11  -400.93344    625.839        0.0659        -0.563      10
  12  -400.93345    624.012        0.0448        -0.124      12
  13  -400.93413    623.863        0.0185        -0.166      13
  14  -401.04021    623.863        0.1007        -0.172      10
  15  -401.03447    613.633         0.117         0.124      11
  16  -401.04556    621.598        0.0396        -0.138      14

VASP's OSZICAR for S14, on the final 5×5×3 k-mesh:
       N       E                     dE             d eps       ncg     rms          rms(c)
DAV:   1    -0.401309809112E+03   -0.40131E+03   -0.60927E+00 24350   0.190E+01    0.262E+00
DAV:   2    -0.401039156156E+03    0.27065E+00   -0.74840E-01 25840   0.362E+01    0.905E-01
DAV:   3    -0.401059738379E+03   -0.20582E-01   -0.30423E-01 25840   0.469E+00    0.519E-01
DAV:   4    -0.401062274187E+03   -0.25358E-02   -0.32710E-02 25840   0.332E+00    0.269E-01
DAV:   5    -0.401062894092E+03   -0.61990E-03   -0.87391E-03 25840   0.677E-01    0.875E-02
DAV:   6    -0.401062933858E+03   -0.39766E-04   -0.21874E-03 25790   0.382E-01    0.493E-02
DAV:   7    -0.401062922949E+03    0.10909E-04   -0.34816E-04 21370   0.159E-01    0.240E-02
DAV:   8    -0.401062915891E+03    0.70580E-05   -0.88524E-05 16970   0.102E-01
   1 F= -.40106292E+03 E0= -.40104554E+03  d E =-.347510E-01

S15, as DFT relaxed it:
P1; a 3.318, b 13.180, c 13.551, α 89.3, β 83.1, γ 90.0
Sc 0.519 0.985 0.139
Sc 0.696 0.966 0.783
Sc 0.100 0.846 0.976
Sc 0.123 0.134 0.930
Sc 0.905 0.964 0.363
Sc 0.684 0.693 0.806
Sc 0.984 0.193 0.209
Sc 0.299 0.018 0.574
Sc 0.574 0.327 0.030
Sc 0.108 0.533 0.959
Sb 0.166 0.338 0.840
Sb 0.389 0.155 0.392
Sb 0.255 0.815 0.667
Sb 0.547 0.687 0.083
H 0.509 0.128 0.161
H 0.647 0.834 0.880
H 0.452 0.919 0.277
H 0.219 0.039 0.737
H 0.590 0.468 0.994
H 0.505 0.280 0.176
H 0.260 0.167 0.655
H 0.365 0.925 0.439
H 0.596 0.181 0.985
H 0.584 0.925 0.007
H 0.058 0.049 0.061
H 0.147 0.970 0.881
H 0.337 0.663 0.508
H 0.819 0.303 0.547
H 0.185 0.607 0.800
H 0.892 0.354 0.265
H 0.059 0.236 0.060
H 0.641 0.576 0.890
H 0.834 0.987 0.504
H 0.761 0.034 0.651
H 0.385 0.399 0.434
H 0.008 0.796 0.390
H 0.519 0.487 0.196
H 0.649 0.598 0.674
H 0.893 0.586 0.360
H 0.275 0.452 0.643
H 0.787 0.326 0.597
H 0.347 0.622 0.470
H 0.998 0.331 0.307
H 0.485 0.696 0.209
H 0.288 0.184 0.600
H 0.054 0.411 0.068
H 0.135 0.711 0.904
H 0.978 0.032 0.221
H 0.662 0.096 0.852
H 0.028 0.894 0.121
H 0.809 0.793 0.368
H 0.361 0.451 0.413
H 0.861 0.584 0.686
H 0.442 0.472 0.248
H 0.952 0.594 0.306
H 0.292 0.477 0.592
Sc has 5 to 9 H at 1.90–2.28 Å (uncounted ones from 2.34); Sb has 0 or 1 H at 1.70 Å; H–H contacts of 0.74–0.77 Å.

The relaxation of S15 on the coarser k-mesh, printed by the script:
step   energy/eV  volume/Å³  force/(eV/Å)  pressure/GPa  cycles
   1  -400.88037    581.945        0.2072         0.717      14
   2   -400.8792    593.651        0.2126         0.074      12
   3  -400.90007    588.995        1.2355        -0.316      13
   4  -400.89681    589.285        1.1568        -0.387      13
   5   -400.9249    589.017         0.839        -0.207      13
   6  -400.93952    588.226        0.1441        -0.158      13
   7  -400.93515    587.098        0.4801         -0.13      13
   8  -400.92647    586.623        0.7059        -0.092      12
   9  -400.94185    587.725        0.1048        -0.122      14
  10   -400.9414    588.165          0.33        -0.138      12
  11  -400.94322     588.69        0.0491        -0.196      14
  12  -400.94249    589.053        0.2807        -0.202      12
  13  -400.94387    588.457        0.0843        -0.194      15
  14  -400.94278      587.1        0.2496        -0.078      11
  15  -400.94442    587.842        0.0762        -0.101      12
  16  -400.94408    587.643        0.1516        -0.179      14
  17  -400.94483    587.637         0.077        -0.113      15
  18  -400.94455    588.093         0.156        -0.169      15
  19  -400.94577    588.399         0.076         0.804      12
  20  -400.81088    600.599        1.8371        -0.909      13
  21  -400.85923    600.082        1.0343        -0.758      13
  22  -400.90116    599.217        0.4905        -0.544      11
  23  -400.92812    595.788        0.2131        -0.475      11
  24  -400.93362    587.718        0.4316         -0.26      12
  25  -400.94185    590.225        0.1125        -0.205      13
  26  -400.94192    586.834        0.2157        -0.152      11
  27  -400.94408    588.961        0.0498        -0.191      14
  28  -400.94421    587.568        0.1361        -0.133      12
  29  -400.94449    587.971        0.0915        -0.127      15
  30  -400.94446    587.961        0.1041        -0.101      16
  31  -400.94476    588.399        0.0451        -0.175      15
  32  -400.94489    588.177        0.0551        -0.158      16
  33  -400.94502    587.853         0.076        -0.176      15
  34  -400.94519    587.938        0.0451        -0.138      20
  35  -400.94539    588.472        0.0372        -0.125      15
  36  -401.05312    588.472        0.3131        -0.219      13
  37  -401.02821    576.769        0.3416         0.467      11
  38  -401.08018    588.124        0.1269        -0.161      11
  39  -401.08127    587.703        0.1073        -0.114      12
  40  -401.08372    588.195        0.0241        -0.095      11

VASP's OSZICAR for S15, on the final 10×3×3 k-mesh:
       N       E                     dE             d eps       ncg     rms          rms(c)
DAV:   1    -0.403063869427E+03   -0.40306E+03   -0.13213E+01 32985   0.346E+01    0.416E+00
DAV:   2    -0.401181070497E+03    0.18828E+01   -0.35238E+00 32610   0.209E+01    0.162E+00
DAV:   3    -0.401145561885E+03    0.35509E-01   -0.15724E+00 33000   0.124E+01    0.147E+00
DAV:   4    -0.401118277931E+03    0.27284E-01   -0.71192E-01 32145   0.379E+00    0.667E-01
DAV:   5    -0.401102043934E+03    0.16234E-01   -0.10242E-01 32355   0.210E+00    0.379E-01
DAV:   6    -0.401099380298E+03    0.26636E-02   -0.17645E-02 32010   0.110E+00    0.154E-01
DAV:   7    -0.401098689395E+03    0.69090E-03   -0.81579E-03 32595   0.719E-01    0.113E-01
DAV:   8    -0.401098593378E+03    0.96017E-04   -0.54008E-03 27390   0.436E-01    0.814E-02
DAV:   9    -0.401098400111E+03    0.19327E-03   -0.10549E-03 27855   0.219E-01    0.350E-02
DAV:  10    -0.401098369681E+03    0.30430E-04   -0.31469E-04 24990   0.156E-01    0.177E-02
DAV:  11    -0.401098375159E+03   -0.54776E-05   -0.13684E-04 20550   0.997E-02
   1 F= -.40109838E+03 E0= -.40108370E+03  d E =-.293466E-01

S16, as DFT relaxed it:
P1; a 3.314, b 13.390, c 13.623, α 86.7, β 83.0, γ 90.0
Sc 0.539 0.982 0.868
Sc 0.365 0.044 0.215
Sc 0.974 0.145 0.000
Sc 0.930 0.888 0.084
Sc 0.145 0.047 0.656
Sc 0.408 0.313 0.131
Sc 0.098 0.794 0.748
Sc 0.749 0.047 0.443
Sc 0.504 0.720 0.935
Sc 0.972 0.491 0.003
Sb 0.914 0.674 0.121
Sb 0.685 0.874 0.579
Sb 0.824 0.211 0.300
Sb 0.526 0.321 0.903
H 0.557 0.839 0.833
H 0.425 0.157 0.097
H 0.605 0.060 0.738
H 0.852 0.955 0.242
H 0.786 0.409 0.414
H 0.582 0.709 0.775
H 0.281 0.777 0.323
H 0.678 0.108 0.583
H 0.476 0.863 0.993
H 0.489 0.077 0.968
H 0.993 0.975 0.960
H 0.915 0.041 0.116
H 0.676 0.351 0.626
H 0.262 0.588 0.364
H 0.351 0.447 0.228
H 0.238 0.653 0.670
H 0.038 0.705 0.867
H 0.914 0.397 0.120
H 0.216 0.072 0.510
H 0.290 0.006 0.363
H 0.751 0.671 0.485
H 0.217 0.211 0.671
H 0.613 0.534 0.753
H 0.768 0.464 0.403
H 0.227 0.495 0.536
H 0.227 0.316 0.527
H 0.409 0.597 0.319
H 0.633 0.348 0.681
H 0.073 0.673 0.641
H 0.350 0.405 0.268
H 0.299 0.805 0.368
H 0.505 0.567 0.936
H 0.931 0.252 0.085
H 0.085 0.943 0.777
H 0.399 0.920 0.147
H 0.046 0.082 0.851
H 0.054 0.201 0.715
H 0.744 0.616 0.500
H 0.436 0.466 0.076
H 0.635 0.512 0.704
H 0.184 0.485 0.591
H 0.212 0.277 0.491
Sc has 5 to 10 H at 1.89–2.28 Å (uncounted ones from 2.36); H–H contacts of 0.74–0.76 Å.

The relaxation of S16 on the coarser k-mesh, printed by the script:
step   energy/eV  volume/Å³  force/(eV/Å)  pressure/GPa  cycles
   1  -400.73348    594.654        0.2383         0.662      12
   2  -400.72856    606.618        0.2248         0.013      12
   3  -400.81271    597.481        0.1526        -0.019      12
   4  -400.82504    598.893        0.0516        -0.188      12
   5  -400.82867    598.371        0.0412        -0.185      11
   6  -400.83059    598.099        0.0436        -0.155      11
   7  -400.83126    598.083        0.0572        -0.127      11
   8  -400.83286     598.18        0.0413        -0.147      11
   9  -400.83502    598.048        0.0969        -0.178      11
  10   -400.8367    597.934        0.1171        -0.149      11
  11  -400.83896     597.65        0.0745         -0.16      11
  12  -400.84296    597.545        0.0869          -0.2      11
  13  -400.84702    597.165        0.1092        -0.201      11
  14  -400.85135    596.736         0.064        -0.185      11
  15  -400.85573    596.402         0.126         -0.17      11
  16  -400.85976    596.132        0.0926        -0.149      11
  17  -400.86322     595.88        0.0531        -0.125      11
  18   -400.8654    596.136        0.1349        -0.116      11
  19  -400.86514    596.806        0.2615        -0.131      12
  20  -400.86725    596.738        0.0775        -0.097      11
  21  -400.86812    596.907        0.1703        -0.142      11
  22  -400.86877    597.213        0.0463        -0.175      12
  23  -400.86894    596.863         0.049        -0.161      12
  24  -400.86924    596.525        0.0492        -0.144      15
  25  -400.86944    596.634        0.0459        -0.128      14
  26  -400.86954    596.924        0.0346        -0.135      18
  27  -400.76122    596.924        0.4298        -0.089      11
  28  -400.72784     585.18        0.4447         0.592      10
  29  -400.81723    598.691        0.1056        -0.113      11
  30  -400.83153    599.432        0.0772        -0.139      10
  31  -400.83196    599.668        0.0768        -0.143      10
  32  -400.83554    599.841        0.0774         -0.21      11
  33  -400.83554    599.446        0.0546        -0.167      11
  34  -400.83706     599.16         0.038         -0.12      11

VASP's OSZICAR for S16, on the final 10×3×3 k-mesh:
       N       E                     dE             d eps       ncg     rms          rms(c)
DAV:   1    -0.401619712695E+03   -0.40162E+03   -0.74099E+00 32805   0.492E+01    0.314E+00
DAV:   2    -0.400836216599E+03    0.78350E+00   -0.20448E+00 32640   0.405E+01    0.108E+00
DAV:   3    -0.400859111965E+03   -0.22895E-01   -0.48177E-01 32640   0.383E+00    0.574E-01
DAV:   4    -0.400855596519E+03    0.35154E-02   -0.83133E-02 33015   0.194E+00    0.390E-01
DAV:   5    -0.400851698121E+03    0.38984E-02   -0.20538E-02 32085   0.151E+00    0.171E-01
DAV:   6    -0.400849139627E+03    0.25585E-02   -0.11010E-02 32670   0.701E-01    0.100E-01
DAV:   7    -0.400849146038E+03   -0.64109E-05   -0.45034E-03 27120   0.377E-01    0.841E-02
DAV:   8    -0.400848963840E+03    0.18220E-03   -0.55394E-04 31785   0.196E-01    0.317E-02
DAV:   9    -0.400848839592E+03    0.12425E-03   -0.19475E-04 24240   0.125E-01    0.159E-02
DAV:  10    -0.400848860237E+03   -0.20645E-04   -0.21433E-04 20595   0.660E-02    0.124E-02
DAV:  11    -0.400848862313E+03   -0.20765E-05   -0.11908E-05 15870   0.473E-02
   1 F= -.40084886E+03 E0= -.40083742E+03  d E =-.228747E-01
